# Phonons of MgTi2H2N2 in DFT: MgTiH2N

Calculated with VASP (r²SCAN+rVV10) and phonopy.

## The displacements

| Run | Atom | Displacement (Å) | Energy above the undisplaced cell (meV) | Restoring force over displacement (eV/Å²) | Electronic steps |
| --- | --- | --- | --- | --- | --- |
| 1 | H 1 | 0.0122 −0.0035 0.0154 | 1.42 | 5.618 | 14 |
| 2 | H 14 | 0.0122 −0.0035 0.0154 | 1.17 | 6.157 | 14 |
| 3 | N 27 | 0.0122 −0.0035 0.0154 | 2.84 | 15.113 | 14 |
| 4 | N 40 | 0.0122 −0.0035 0.0154 | 3.33 | 17.003 | 14 |
| 5 | Mg 53 | 0.0122 −0.0035 0.0154 | 1.89 | 9.577 | 14 |
| 6 | Ti 66 | 0.0122 −0.0035 0.0154 | 3.90 | 16.817 | 14 |
| 7 | Ti 79 | 0.0122 −0.0035 0.0154 | 3.79 | 19.232 | 14 |
| 8 | H 1 | −0.0122 0.0035 −0.0154 | 1.00 | 5.833 | 14 |
| 9 | H 14 | −0.0122 0.0035 −0.0154 | 1.43 | 6.173 | 14 |
| 10 | N 27 | −0.0122 0.0035 −0.0154 | 3.29 | 14.918 | 14 |
| 11 | N 40 | −0.0122 0.0035 −0.0154 | 3.62 | 17.113 | 15 |
| 12 | Mg 53 | −0.0122 0.0035 −0.0154 | 2.00 | 9.278 | 14 |
| 13 | Ti 66 | −0.0122 0.0035 −0.0154 | 2.88 | 16.387 | 14 |
| 14 | Ti 79 | −0.0122 0.0035 −0.0154 | 4.06 | 19.360 | 14 |

## The run that the report quotes

```
DAV:   8    -0.876337632378E+03   -0.27774E-03   -0.55454E-03 16776   0.411E-01    0.111E-01
DAV:   9    -0.876337700288E+03   -0.67910E-04   -0.20682E-03 16896   0.252E-01    0.652E-02
DAV:  10    -0.876337745732E+03   -0.45445E-04   -0.74620E-04 16872   0.143E-01    0.341E-02
DAV:  11    -0.876337754534E+03   -0.88021E-05   -0.24747E-04 16688   0.801E-02    0.168E-02
DAV:  12    -0.876337760181E+03   -0.56466E-05   -0.88470E-05 12856   0.445E-02    0.135E-02
DAV:  13    -0.876337763686E+03   -0.35051E-05   -0.30685E-05  8896   0.290E-02    0.584E-03
DAV:  14    -0.876337766244E+03   -0.25583E-05   -0.13970E-05  8848   0.191E-02
   1 F= -.87633777E+03 E0= -.87631610E+03  d E =-.433329E-01
```

```
  FREE ENERGIE OF THE ION-ELECTRON SYSTEM (eV)
  ---------------------------------------------------
  free  energy   TOTEN  =      -876.33776624 eV

  energy  without entropy=     -876.29443337  energy(sigma->0) =     -876.31609981
 POSITION                                       TOTAL-FORCE (eV/Angst)
 -----------------------------------------------------------------------------------
      6.04085     -1.74384     -9.93516        -0.005575      0.003207     -0.027379
      9.06127     -3.48768     -2.33041        -0.000042     -0.000055     -0.015155
      6.04085     -3.48768     -2.33041         0.000188     -0.000244     -0.015030
      3.02042     -3.48768     -2.33041         0.000476     -0.000168     -0.014354
      6.04085      1.74384     -2.33041        -0.029746      0.015451     -0.041456
      4.53063     -4.35961     -9.93516        -0.016372     -0.004517     -0.022226
      7.55106     -6.10345     -2.33041         0.001502      0.000798     -0.014606
      9.06127     -1.74384     -9.93516        -0.002269     -0.001256     -0.014409
      7.55106     -0.87192     -2.33041         0.000079     -0.000663     -0.014794
      4.53063     -0.87192     -2.33041         0.000337      0.001953     -0.014537
      1.51021     -0.87192     -2.33041         0.000479      0.000396     -0.014430
      9.06127      1.74384     -2.33041         0.000378      0.000367     -0.015084
      4.53064      0.87192     -9.93516         0.000228     -0.001659     -0.014775
      6.04085     -3.48768     -8.80355        -0.014457      0.004221     -0.044494
      3.02042     -3.48768     -8.80355         0.001915      0.000103      0.007949
      6.04085     -5.23153     -1.19880        -0.000566     -0.000431      0.008134
      7.55106     -0.87192     -8.80355        -0.000461     -0.004531      0.007594
      6.04085     -0.00000     -1.19880        -0.004223      0.000819      0.007302
      3.02042     -0.00000     -1.19880         0.002851      0.002841      0.008191
      6.04085     -1.74384      6.40594         0.000164     -0.000034      0.007814
      9.06127     -3.48768     -8.80355        -0.003532      0.003400      0.007054
      7.55106     -2.61576     -1.19880        -0.000001     -0.000112      0.007879
      4.53064     -2.61576     -1.19880         0.000071      0.000344      0.008405
      6.04085      1.74384     -8.80355        -0.000312     -0.000439      0.008247
      9.06127     -0.00000     -1.19880        -0.000553      0.001020      0.008004
      4.53064     -0.87192     -8.80355         0.000463     -0.001857      0.008060
      4.53064      2.61576     -6.61650         0.000026      0.000291      0.012782
      7.55106      0.87192      0.98824        -0.005206      0.001253      0.011871
      6.04085     -5.23153     -6.61650         0.001608     -0.002172      0.019392
      3.02042     -5.23153     -6.61650         0.001698      0.003310      0.013257
      6.04085     -0.00000     -6.61650         0.002533     -0.001784      0.014752
      3.02043     -0.00000     -6.61650        -0.002790     -0.004125      0.012607
      6.04085     -1.74384      0.98824        -0.000049      0.000270      0.015732
      3.02042     -1.74384      0.98824         0.003438     -0.001070      0.014801
      7.55106     -2.61576     -6.61650        -0.002324      0.003254      0.016309
      4.53064     -2.61576     -6.61650        -0.003562     -0.000704      0.021295
      7.55106     -4.35961      0.98824        -0.000814      0.000255      0.016327
      9.06127     -0.00000     -6.61650         0.000755     -0.000061      0.015883
     10.57148     -2.61576     -6.61650        -0.003197      0.003598      0.013189
      4.53064     -2.61576    -11.85523        -0.052341      0.026296     -0.044472
      7.55106     -4.35961     -4.25049        -0.003174     -0.001521      0.012937
      4.53063     -4.35961     -4.25049         0.000616      0.000524      0.012320
      6.04085      0.00000    -11.85523        -0.000972      0.002233      0.010234
      4.53064      0.87192     -4.25049        -0.012987     -0.012413     -0.016272
      7.55106     -0.87192      3.35425        -0.004432     -0.001268      0.010317
      4.53063     -0.87192      3.35425         0.002412     -0.001380      0.010886
      7.55106     -2.61576    -11.85523        -0.005249      0.008379     -0.007580
      6.04085     -1.74384     -4.25049         0.002803     -0.001551      0.010555
      3.02042     -1.74384     -4.25049        -0.000901     -0.001415      0.011432
      6.04085     -3.48768      3.35425         0.001153     -0.000083      0.010725
      7.55106      0.87192     -4.25049        -0.002068      0.000657      0.012218
      9.06127     -1.74384     -4.25049         0.000442      0.003968      0.011901
      6.04084     -1.74384     -7.84630        -0.001845     -0.008927      0.002907
      3.02042     -1.74384     -7.84630         0.000516      0.000556      0.006352
      6.04084     -3.48768     -0.24156         0.000293     -0.000040      0.004993
      7.55106      0.87192     -7.84630        -0.000269      0.000901      0.006273
      7.55106     -4.35960     -7.84630        -0.006255      0.003853     -0.000209
      4.53063     -4.35960     -7.84630         0.006299      0.006152      0.003367
      7.55105     -6.10345     -0.24156         0.000003     -0.000577      0.006558
      9.06127     -1.74384     -7.84630         0.001440     -0.000449      0.007634
      7.55106     -0.87192     -0.24156         0.001324     -0.000333      0.007353
      4.53063     -0.87192     -0.24156         0.000034     -0.001072      0.006471
      1.51021     -0.87192     -0.24156        -0.000602     -0.000083      0.006757
      9.06127      1.74384     -0.24156         0.000553      0.000091      0.007674
      4.53063      0.87192     -7.84630        -0.000358     -0.000238      0.006638
      6.04085     -1.74384    -13.02449         0.012767      0.019225     -0.062822
      9.06127     -3.48768     -5.41974         0.011275     -0.006799     -0.034794
      6.04085     -3.48768     -5.41974        -0.000183      0.000508     -0.041357
      3.02042     -3.48768     -5.41974         0.003641      0.001277     -0.038206
      6.04085      1.74384     -5.41974         0.003270      0.001867     -0.049245
      3.02043      1.74384     -5.41974        -0.016054     -0.021441     -0.066804
      6.04085     -0.00000      2.18500        -0.001125      0.000974     -0.041074
      4.53064     -6.10345     -5.41974        -0.008008     -0.002193     -0.036357
      7.55106     -0.87192     -5.41974        -0.001670     -0.001508     -0.037612
      4.53064     -0.87192     -5.41974        -0.001199      0.008247     -0.035617
      7.55106     -2.61576      2.18500         0.001233     -0.000917     -0.036462
      4.53064     -2.61576      2.18500        -0.001690      0.002291     -0.036046
     10.57148     -0.87192     -5.41974        -0.000406     -0.002033     -0.038527
      6.02860     -3.48415    -10.67301         0.224089     -0.066069      0.317017
      9.06127     -5.23153     -3.05285        -0.027802     -0.008731      0.009789
      6.04085     -5.23153     -3.05285         0.004359      0.002298      0.010298
      7.55106     -0.87192    -10.65759        -0.007096     -0.002715      0.000737
      6.04085     -0.00000     -3.05285        -0.003534      0.019798      0.009326
      3.02042     -0.00000     -3.05285        -0.009335     -0.004418      0.001861
      6.04085     -1.74384      4.55190         0.000692     -0.000163      0.014288
      7.55106      2.61576     -3.05285        -0.024568     -0.006684      0.007282
      7.55106     -2.61576     -3.05285        -0.004162      0.002240      0.012674
      4.53064     -2.61576     -3.05285        -0.000398     -0.004254      0.011457
      1.51021     -2.61576     -3.05285        -0.000383      0.003228      0.012852
      9.06127     -0.00000     -3.05285         0.000910     -0.001046      0.007784
      4.53064     -0.87192    -10.65759        -0.004194      0.023491      0.011489
 -----------------------------------------------------------------------------------
    total drift:                               -0.000623     -0.000492      0.011840
```

## Frequencies at the wave vectors that the supercell holds, in THz

(0.308, −0.231, −0.462): 5.45 5.92 6.61 7.51 7.98 8.76 9.44 10.39 11.33 14.69 15.39 17.13 17.50 17.91 18.55 29.55 31.07 37.36 39.69 40.10 43.16

(−0.154, −0.385, 0.231): 6.77 7.51 8.24 8.70 8.94 9.52 10.56 11.13 12.72 15.27 15.94 16.92 17.33 17.77 18.84 28.24 30.44 38.35 39.89 39.89 43.00
